# Phonons of PtF4 in DFT: BeCr2Pt2F12

Calculated with VASP (r²SCAN+rVV10) and phonopy.

## The displacements

| Run | Atom | Displacement (Å) | Energy above the undisplaced cell (meV) | Restoring force over displacement (eV/Å²) | Electronic steps |
| --- | --- | --- | --- | --- | --- |
| 1 | F 1 | 0.0171 0.0000 0.0103 | 0.58 | 3.433 | 8 |
| 2 | F 1 | 0.0171 0.0000 −0.0103 | 4.43 | 22.602 | 8 |
| 3 | F 1 | 0.0000 0.0173 −0.0101 | 0.24 | 3.139 | 9 |
| 4 | F 17 | 0.0171 0.0000 0.0103 | 2.53 | 14.100 | 8 |
| 5 | F 17 | 0.0171 0.0000 −0.0103 | 1.27 | 7.861 | 8 |
| 6 | F 17 | 0.0000 0.0173 −0.0101 | 2.21 | 12.391 | 8 |
| 7 | Pt 65 | 0.0171 0.0000 0.0103 | 9.76 | 50.479 | 8 |
| 8 | Pt 65 | 0.0000 0.0173 −0.0101 | 9.08 | 47.097 | 8 |
| 9 | F 1 | −0.0171 0.0000 −0.0103 | 0.18 | 3.567 | 8 |
| 10 | F 1 | −0.0171 0.0000 0.0103 | 3.60 | 20.777 | 8 |
| 11 | F 1 | 0.0000 −0.0173 0.0101 | 0.37 | 3.165 | 8 |
| 12 | F 17 | −0.0171 0.0000 −0.0103 | 2.32 | 13.417 | 8 |
| 13 | F 17 | −0.0171 0.0000 0.0103 | 1.23 | 7.878 | 8 |
| 14 | F 17 | 0.0000 −0.0173 0.0101 | 2.22 | 12.999 | 8 |
| 15 | Pt 65 | −0.0171 0.0000 −0.0103 | 9.58 | 49.429 | 8 |
| 16 | Pt 65 | 0.0000 −0.0173 0.0101 | 9.15 | 47.302 | 8 |

## The run that the report quotes

```
DAV:   2    -0.111282973952E+04    0.11283E+00   -0.98057E-01 10656   0.552E+00    0.299E+00
DAV:   3    -0.111284470686E+04   -0.14967E-01   -0.10831E-01 10368   0.140E+00    0.163E+00
DAV:   4    -0.111284801214E+04   -0.33053E-02   -0.89902E-03 10272   0.364E-01    0.141E+00
DAV:   5    -0.111285180433E+04   -0.37922E-02   -0.64945E-03  7880   0.232E-01    0.107E-01
DAV:   6    -0.111285184886E+04   -0.44531E-04   -0.60621E-04 10968   0.116E-01    0.175E-01
DAV:   7    -0.111285185782E+04   -0.89634E-05   -0.38730E-05  9128   0.210E-02    0.152E-01
DAV:   8    -0.111285185599E+04    0.18270E-05   -0.35584E-06  4560   0.123E-02
   1 F= -.11128519E+04 E0= -.11128519E+04  d E =-.987299E-18
```

```
  FREE ENERGIE OF THE ION-ELECTRON SYSTEM (eV)
  ---------------------------------------------------
  free  energy   TOTEN  =     -1112.85185599 eV

  energy  without entropy=    -1112.85185599  energy(sigma->0) =    -1112.85185599
 POSITION                                       TOTAL-FORCE (eV/Angst)
 -----------------------------------------------------------------------------------
      3.49566      0.79698     -1.52808        -0.015585      0.003644      0.002688
      8.11177      0.79698      1.26335        -0.020453      0.014298      0.001620
      8.11177      0.79698     -4.31951        -0.014717      0.006079      0.004837
     12.72787      0.79698     -1.52808        -0.015767      0.005892      0.003841
      3.49566      5.57017     -4.31951        -0.015401      0.005995      0.003589
      8.11177      5.57017     -1.52808        -0.017689      0.002403      0.009198
      8.11177      5.57017     -7.11094        -0.015342      0.005829      0.004034
     12.72787      5.57017     -4.31951        -0.020718      0.006259      0.009421
      5.73656      3.97620     -4.31951         0.012974     -0.003356     -0.000029
     10.35267      3.97620     -1.52808         0.013636     -0.010542      0.008948
     10.35267      3.97620     -7.11094         0.014754     -0.005785      0.003807
     14.96877      3.97620     -4.31951         0.019798     -0.007562      0.004030
      5.73656      8.74939     -7.11094         0.015569     -0.007347      0.003630
     10.35267      8.74939     -4.31951         0.011189     -0.003487      0.003671
     10.35267      8.74939     -9.90237         0.015381     -0.005885      0.004891
     14.96877      8.74939     -7.11094         0.015223     -0.005967      0.003555
      5.78897      1.57499     -2.88685         0.091697      0.022573      0.129640
     10.40508      1.57499     -0.09542        -0.006954     -0.003255     -0.007459
     10.40508      1.57499     -5.67828        -0.002461     -0.002597     -0.002282
     15.02119      1.57499     -2.88685        -0.001725     -0.002486     -0.002008
      5.78897      6.34818     -5.67828        -0.001656     -0.002264     -0.001908
     10.40508      6.34818     -2.88685        -0.002019      0.001061     -0.001369
     10.40508      6.34818     -8.46971        -0.003168     -0.003502     -0.002762
     15.02119      6.34818     -5.67828        -0.001564     -0.001990     -0.001133
      3.44324      3.19819     -0.09542         0.000434      0.001199      0.000247
      8.05935      3.19819      2.69601         0.003542      0.003495     -0.005489
      8.05935      3.19819     -2.88685         0.043366      0.016319      0.026953
     12.67546      3.19819     -0.09542         0.001740      0.002838     -0.002342
      3.44324      7.97138     -2.88685         0.002141      0.002932     -0.002288
      8.05935      7.97138     -0.09542         0.002742      0.003337     -0.002905
      8.05935      7.97138     -5.67828         0.003904      0.004966     -0.004301
     12.67546      7.97138     -2.88685        -0.005510     -0.004825      0.001847
      5.75130      3.96159     -1.49114         0.114392     -0.106183      0.054904
     10.36740      3.96159      1.30029        -0.000691     -0.000808     -0.003297
     10.36740      3.96159     -4.28257         0.001170     -0.001844     -0.001573
     14.98351      3.96159     -1.49114         0.002839     -0.003335     -0.003053
      5.75130      8.73478     -4.28257         0.003461     -0.003841     -0.002436
     10.36740      8.73478     -1.49114         0.001647     -0.002481     -0.002529
     10.36740      8.73478     -7.07400        -0.001272      0.001132      0.000212
     14.98351      8.73478     -4.28257         0.005354     -0.006888     -0.004094
      3.48092      0.81160      1.30029        -0.002862      0.003946     -0.002786
      8.09703      0.81160      4.09172        -0.001992      0.002573     -0.002780
      8.09703      0.81160     -1.49114         0.107850     -0.087729      0.025218
     12.71314      0.81160      1.30029        -0.005271      0.004816     -0.003502
      3.48092      5.58479     -1.49114        -0.003888      0.005390     -0.002032
      8.09703      5.58479      1.30029        -0.000133     -0.001013     -0.003075
      8.09703      5.58479     -4.28257        -0.000556      0.001590     -0.001139
     12.71314      5.58479     -1.49114        -0.004259      0.004051     -0.003809
      5.80371      1.58961     -0.13236         0.081262      0.027463     -0.017902
     10.41982      1.58961      2.65907        -0.017309     -0.006321      0.003543
     10.41982      1.58961     -2.92379        -0.019266     -0.007900      0.008878
     15.03593      1.58961     -0.13236        -0.012995     -0.004627      0.000039
      5.80371      6.36280     -2.92379        -0.013128     -0.003997      0.001529
     10.41982      6.36280     -0.13236        -0.018007     -0.007842      0.007454
     10.41982      6.36280     -5.71522        -0.015947     -0.005493      0.003986
     15.03593      6.36280     -2.92379        -0.014445     -0.006560      0.003821
      3.42850      3.18358     -2.92379         0.008405      0.004295     -0.001954
      8.04461      3.18358     -0.13236         0.329556      0.195860      0.335424
      8.04461      3.18358     -5.71522         0.016265      0.006295      0.004086
     12.66072      3.18358     -2.92379         0.014949      0.005658      0.004588
      3.42850      7.95677     -5.71522         0.015268      0.005525      0.004736
      8.04461      7.95677     -2.92379         0.016093      0.006673      0.004150
      8.04461      7.95677     -8.50665         0.017746      0.007141      0.006526
     12.66072      7.95677     -5.71522         0.014273      0.006037      0.003009
      6.94128      2.38659     -1.40089        -0.859009     -0.084390     -0.533482
     11.54027      2.38659      1.38019         0.018927      0.001377      0.008694
     11.54027      2.38659     -4.20267         0.007012      0.003149     -0.010937
     16.15638      2.38659     -1.41124        -0.006328     -0.002340      0.004151
      6.92416      7.15978     -4.20267        -0.007101     -0.002914     -0.000241
     11.54027      7.15978     -1.41124         0.005786      0.002886     -0.009364
     11.54027      7.15978     -6.99410         0.006090     -0.005965     -0.001900
     16.15638      7.15978     -4.20267        -0.009914      0.007063     -0.004789
      4.61611      0.00000      2.77591         0.000152     -0.000143     -0.002989
      9.23222      0.00000      5.56734         0.000848     -0.000720     -0.004139
      9.23222      0.00000     -0.01552         0.036830     -0.039098      0.002894
     13.84832      0.00000      2.77591         0.038088      0.047333      0.000450
      4.61611      4.77319     -0.01552         0.018376     -0.005943     -0.032147
      9.23222      4.77319      2.77591         0.004111      0.003867      0.001263
      9.23222      4.77319     -2.80695         0.016860      0.008056     -0.030075
     13.84832      4.77319     -0.01552         0.003400     -0.002075      0.002300
 -----------------------------------------------------------------------------------
    total drift:                               -0.000857     -0.000609      0.017717
```

## Frequencies at the wave vectors that the supercell holds, in THz

(0.500, 0.500, 0.000): 1.29 1.29 2.70 2.70 3.55 3.55 3.88 3.88 5.43 5.43 5.47 5.47 7.24 7.24 7.80 7.80 8.13 8.13 12.21 12.21 13.11 13.11 16.94 16.94 17.38 17.38 19.90 19.90 20.31 20.31

(0.500, 0.000, 0.500): 1.33 1.56 2.87 3.15 3.42 3.91 3.96 4.50 5.05 5.52 6.30 6.50 6.67 6.83 7.20 7.66 8.00 8.39 11.88 12.42 12.75 13.36 16.78 17.02 17.21 17.37 19.80 20.01 20.03 20.37

(0.000, 0.000, 0.500): 1.60 1.60 3.07 3.07 3.47 3.47 4.63 4.63 5.75 5.75 6.29 6.29 6.89 6.89 7.41 7.41 7.69 7.69 12.39 12.39 12.84 12.84 17.02 17.02 17.40 17.40 19.87 19.87 20.20 20.20

(0.500, 0.500, 0.500): 2.23 2.23 2.91 2.91 3.59 3.59 4.29 4.29 5.21 5.21 6.29 6.29 6.74 6.74 7.21 7.21 8.35 8.35 12.05 12.05 13.23 13.23 16.74 16.74 17.32 17.32 19.96 19.96 20.16 20.16

Further known sources of error: the form of the fit or interpolation.
